# Inelastic neutron scattering: K12Mg4Zn3Sn5F36, polymorph F1

The nominal charges in K12Mg4Zn3Sn5F36 are K +1, Mg +2, Zn +2, Sn +2 and F -1.

Inelastic neutron scattering of polymorph F1: peaks of a powder's coherent one-phonon spectrum at 20 K, from the learned potential's phonons, averaged over Q from 2 to 10 1/Å
Polymorph F1 is an ensemble of orderings, and the values are those of ordering F1-7 (P1, 60 atoms) alone. It stands for 52% of the weight at 300 K, which is its own and that of any other orderings that weren't calculated and are assigned to it. It is periodic, so disorder among the sites isn't included.
A peak is a bin, 0.91 meV wide, that stands over three combined standard errors above the dip between it and any higher one. The search starts after the first bin that lies wholly above 0.1 THz, and at most the ten highest are listed.
| Energy (meV) | THz | S (fm² per meV and atom) | Standard error of S over ten batches of directions |
| --- | --- | --- | --- |
| 5.0 | 1.21 | 0.1466 | ±0.0018 |
| 8.7 | 2.10 | 0.1316 | ±0.0010 |
| 15.1 | 3.64 | 0.1250 | ±0.0015 |
| 18.7 | 4.53 | 0.1144 | ±0.0014 |
| 22.4 | 5.41 | 0.1041 | ±0.0012 |
| 26.0 | 6.30 | 0.0861 | ±0.0011 |
| 28.8 | 6.96 | 0.0671 | ±0.0010 |
| 31.5 | 7.62 | 0.0524 | ±0.0006 |
| 39.7 | 9.61 | 0.0355 | ±0.0007 |
| 44.3 | 10.71 | 0.0272 | ±0.0005 |

Limits and warnings
The bars cover the sampling alone. Incoherent scattering, absorption, scattering by several phonons and the modes' widths are left out, as is which Q and E an instrument can reach.
In ordering F1-7 44% of the rms force at 300 K isn't harmonic, so its values at that temperature and above are rough.
In ordering F1-1 67% of the rms force at 600 K isn't harmonic, so its values at that temperature and above are rough.
For K in ordering F1-1 46% of the rms force isn't harmonic at 300 K, so that element's motion is rough from there.
In ordering F1-2 42% of the rms force at 300 K isn't harmonic, so its values at that temperature and above are rough.
In ordering F1-10 45% of the rms force at 300 K isn't harmonic, so its values at that temperature and above are rough.
No separate long-range electric term is added to the phonons, so the splitting of longitudinal from transverse optical modes is missing at Γ and rough near it.

Wall time and hardware
The phonons, the pair distributions and the neutron spectra together, in the learned potential, for ordering F1-7 (60 atoms in the cell): 138 s on one H100 and 20 CPU cores, both shared with up to five other calculations.
The phonons, the pair distributions and the neutron spectra together, in the learned potential, for ordering F1-1 (60 atoms in the cell): 138 s on one H100 and 20 CPU cores, both shared with up to five other calculations.
The phonons, the pair distributions and the neutron spectra together, in the learned potential, for ordering F1-2 (60 atoms in the cell): 144 s on one H100 and 20 CPU cores, both shared with up to five other calculations.
The phonons, the pair distributions and the neutron spectra together, in the learned potential, for ordering F1-10 (60 atoms in the cell): 148 s on one H100 and 20 CPU cores, both shared with up to five other calculations.
